# A search for the whole electrode reaction for S1: Ca2Sn5I2O6

Its self-consistent runs, the preliminary ones and those for corrections included. Energies and band edges depend on the cutoff and k-points, and different programs and functionals share no zero
| Program | Functional | Cutoff (eV) | Cell | Å³/atom | k-points | Energy (eV) | Pressure (GPa) | Largest force (eV/Å) |
| --- | --- | --- | --- | --- | --- | --- | --- | --- |
| VASP | r2scan+rvv10 (spin) | 500 | Sn3I6 | 40.501 | 7 | −223.63138 |  | 0.0539 |
| VASP | r2scan+rvv10 | 600 | Sn3I6 | 38.610 | 6 | −223.70672 | 0.012 | 0.0155 |
| VASP | r2scan+rvv10 | 600 | Sn3I6 | 38.610 | 20 | −223.69230 | 0.028 | 0.0307 |
| VASP | r2scan+rvv10 (spin) | 500 | Ca4Sn4O12 | 12.385 | 10 | −264.65195 |  | 0.0302 |
| VASP | r2scan+rvv10 | 600 | Ca4Sn4O12 | 12.273 | 8 | −264.67476 | −0.002 | 0.0057 |
| VASP | r2scan+rvv10 | 600 | Ca4Sn4O12 | 12.273 | 24 | −264.67769 | 0.000 | 0.0031 |
| VASP | r2scan+rvv10 (spin) | 500 | Sn5I10 | 43.650 | 4 | −372.75196 |  | 0.0657 |
| VASP | r2scan+rvv10 | 600 | Sn5I10 | 40.912 | 4 | −372.88672 | −0.012 | 0.0028 |
| VASP | r2scan+rvv10 | 600 | Sn5I10 | 40.912 | 8 | −372.89996 | 0.003 | 0.0092 |
| VASP | r2scan+rvv10 (spin) | 500 | Ca1O1 | 13.799 | 16 | −24.02246 |  | 0.0000 |
| VASP | r2scan+rvv10 | 600 | Ca1O1 | 13.624 | 10 | −24.03012 | 0.025 | 0.0000 |
| VASP | r2scan+rvv10 | 600 | Ca1O1 | 13.624 | 35 | −24.03066 | 0.009 | 0.0000 |
| VASP | r2scan+rvv10 (spin) | 500 | Li1I1 | 26.575 | 10 | −31.13830 |  | 0.0000 |
| VASP | r2scan+rvv10 | 600 | Li1I1 | 26.802 | 8 | −31.13117 | −0.007 | 0.0000 |
| VASP | r2scan+rvv10 | 600 | Li1I1 | 26.802 | 20 | −31.14551 | −0.154 | 0.0000 |
| VASP | r2scan+rvv10 (spin) | 500 | Li2O1 | 7.961 | 16 | −19.90133 |  | 0.0000 |
| VASP | r2scan+rvv10 | 600 | Li2O1 | 7.968 | 10 | −19.90801 | 0.002 | 0.0000 |
| VASP | r2scan+rvv10 | 600 | Li2O1 | 7.968 | 35 | −19.90823 | 0.003 | 0.0000 |
| VASP | r2scan+rvv10 (spin) | 500 | Li30Sn8 | 18.597 | 3 | −331.44023 |  | 0.0499 |
| VASP | r2scan+rvv10 | 600 | Li30Sn8 | 18.611 | 4 | −331.71200 | 0.066 | 0.0054 |
| VASP | r2scan+rvv10 | 600 | Li30Sn8 | 18.611 | 8 | −331.67469 | −0.025 | 0.0121 |
| VASP | r2scan+rvv10 (spin) | 500 | Li16O8 | 7.962 | 12 | −159.20865 |  | 0.0279 |
| VASP | r2scan+rvv10 | 600 | Li16O8 | 7.965 | 8 | −159.26018 | −0.021 | 0.0316 |
| VASP | r2scan+rvv10 | 600 | Li16O8 | 7.965 | 27 | −159.26097 | −0.023 | 0.0314 |
| VASP | r2scan+rvv10 (spin) | 500 | Li4Sn1 | 17.809 | 13 | −42.44483 |  | 0.0287 |
| VASP | r2scan+rvv10 (spin) | 600 | Li4Sn1 | 17.816 | 16 | −42.48800 | −0.004 | 0.0105 |
| VASP | r2scan+rvv10 | 500 | Li4Sn1 | 17.816 | 40 | −42.46707 |  | 0.0624 |
| VASP | r2scan+rvv10 (spin) | 500 | Li4Sn1 | 17.816 | 40 | −42.46707 |  | 0.0625 |
| VASP | r2scan+rvv10 (spin) | 600 | Li4Sn1 | 17.816 | 72 | −42.46814 | −0.114 | 0.0511 |
| VASP | r2scan+rvv10 (spin) | 500 | Li14Sn4 | 17.565 | 8 | −161.37037 |  | 0.0787 |
| VASP | r2scan+rvv10 | 600 | Li14Sn4 | 17.584 | 11 | −161.52175 | 0.000 | 0.0248 |
| VASP | r2scan+rvv10 | 600 | Li14Sn4 | 17.584 | 33 | −161.52745 | −0.135 | 0.0592 |
